# More states and competing phases in DFT: Zr2Si3Se9O

DFT here is VASP in r²SCAN+rVV10.

S9, as DFT relaxed it:
Pm; a 15.360, b 3.584, c 29.878, α 90.0, β 100.6, γ 90.0
Zr 1a 0.939 0.000 0.661
Zr 1b 0.702 0.500 0.599
Zr 1b 0.550 0.500 0.911
Zr 1a 0.304 0.000 0.911
Zr 1b 0.390 0.500 0.164
Zr 1a 0.140 0.000 0.126
Zr 1a 0.000 0.000 0.417
Zr 1b 0.752 0.500 0.383
Si 1a 0.677 0.000 0.817
Si 1b 0.174 0.500 0.727
Si 1a 0.513 0.000 0.602
Si 1b 0.154 0.500 0.621
Si 1a 0.797 0.000 0.914
Si 1b 0.161 0.500 0.962
Si 1b 0.182 0.500 0.349
Si 1a 0.638 0.000 0.208
Si 1b 0.963 0.500 0.149
Si 1a 0.582 0.000 0.102
Si 1b 0.250 0.500 0.454
Si 1a 0.575 0.000 0.408
Se 1a 0.544 0.000 0.839
Se 1a 0.242 0.000 0.767
Se 1b 0.026 0.500 0.726
Se 1a 0.088 0.000 0.987
Se 1a 0.635 0.000 0.658
Se 1a 0.589 0.000 0.543
Se 1b 0.824 0.500 0.680
Se 1a 0.815 0.000 0.578
Se 1b 0.686 0.500 0.770
Se 1b 0.004 0.500 0.603
Se 1b 0.888 0.500 0.934
Se 1a 0.681 0.000 0.952
Se 1b 0.419 0.500 0.604
Se 1b 0.309 0.500 0.985
Se 1b 0.161 0.500 0.886
Se 1a 0.478 0.000 0.959
Se 1b 0.374 0.500 0.863
Se 1a 0.208 0.000 0.587
Se 1b 0.034 0.500 0.350
Se 1b 0.718 0.500 0.242
Se 1a 0.497 0.000 0.221
Se 1b 0.486 0.500 0.418
Se 1b 0.099 0.500 0.193
Se 1b 0.011 0.500 0.081
Se 1a 0.289 0.000 0.195
Se 1b 0.240 0.500 0.094
Se 1a 0.219 0.000 0.308
Se 1a 0.433 0.000 0.098
Se 1a 0.332 0.000 0.486
Se 1b 0.112 0.500 0.472
Se 1a 0.873 0.000 0.159
Se 1a 0.713 0.000 0.451
Se 1a 0.622 0.000 0.340
Se 1b 0.902 0.500 0.452
Se 1a 0.848 0.000 0.349
Se 1b 0.625 0.500 0.063
O 1a 0.760 0.000 0.859
O 1b 0.194 0.500 0.675
O 1b 0.243 0.500 0.399
O 1a 0.638 0.000 0.154
Zr has 7 Se at 2.64–2.84 Å; Si has 4 Se/O at 1.62–2.32 Å.

The relaxation of S9 on the coarser k-mesh, printed by the script:
step   energy/eV  volume/Å³  force/(eV/Å)  pressure/GPa  cycles
   1  -898.53054    1584.24        0.1965         1.346      12
   2   -898.5684     1613.2        0.2084          1.03      15
   3  -898.69648   1616.941        0.0576         0.183      14
   4  -898.70097     1616.4        0.0342         0.002      12

VASP's OSZICAR for S9, on the final 7×2×1 k-mesh:
       N       E                     dE             d eps       ncg     rms          rms(c)
DAV:   1    -0.899923775988E+03   -0.89992E+03   -0.17057E+01  5270   0.112E+01    0.661E+00
DAV:   2    -0.899311489323E+03    0.61229E+00   -0.11401E+00  5640   0.381E+00    0.405E+00
DAV:   3    -0.899321760017E+03   -0.10271E-01   -0.70533E-01  5950   0.192E+00    0.155E+00
DAV:   4    -0.899319786551E+03    0.19735E-02   -0.71852E-02  6460   0.103E+00    0.398E-01
DAV:   5    -0.899319748776E+03    0.37775E-04   -0.20529E-02  6030   0.314E-01    0.166E-01
DAV:   6    -0.899319436116E+03    0.31266E-03   -0.29291E-03  6110   0.202E-01    0.674E-02
DAV:   7    -0.899319513115E+03   -0.76999E-04   -0.10008E-03  6090   0.722E-02    0.451E-02
DAV:   8    -0.899319527399E+03   -0.14284E-04   -0.26876E-04  5320   0.721E-02    0.162E-02
DAV:   9    -0.899319551444E+03   -0.24045E-04   -0.76187E-05  4330   0.215E-02    0.132E-02
DAV:  10    -0.899319571051E+03   -0.19607E-04   -0.13525E-05  3360   0.182E-02    0.496E-03
DAV:  11    -0.899319585310E+03   -0.14260E-04   -0.24044E-05  3760   0.125E-02
   1 F= -.89931959E+03 E0= -.89931959E+03  d E =-.873398E-27

S10, as DFT relaxed it:
Cm; a 31.311, b 3.581, c 30.155, α 90.0, β 109.2, γ 90.0
Zr 2a 0.077 0.500 0.633
Zr 2a 0.131 0.000 0.539
Zr 2a 0.319 0.500 0.799
Zr 2a 0.849 0.500 0.688
Zr 2a 0.567 0.000 0.130
Zr 2a 0.608 0.500 0.025
Zr 2a 0.848 0.000 0.312
Zr 2a 0.808 0.500 0.179
Si 2a 0.388 0.000 0.926
Si 2a 0.017 0.000 0.723
Si 2a 0.091 0.500 0.924
Si 2a 0.123 0.000 0.763
Si 2a 0.283 0.000 0.908
Si 2a 0.822 0.000 0.585
Si 2a 0.895 0.500 0.445
Si 2a 0.024 0.000 0.233
Si 2a 0.126 0.500 0.440
Si 2a 0.630 0.500 0.257
Si 2a 0.789 0.500 0.401
Si 2a 0.831 0.000 0.093
Se 2a 0.386 0.000 0.850
Se 2a 0.980 0.500 0.742
Se 2a 0.014 0.000 0.647
Se 2a 0.809 0.500 0.534
Se 2a 0.043 0.500 0.967
Se 2a 0.156 0.500 0.987
Se 2a 0.053 0.000 0.563
Se 2a 0.155 0.500 0.607
Se 2a 0.429 0.500 0.966
Se 2a 0.137 0.000 0.694
Se 2a 0.252 0.500 0.933
Se 2a 0.266 0.000 0.829
Se 2a 0.083 0.000 0.874
Se 2a 0.281 0.500 0.635
Se 2a 0.891 0.000 0.642
Se 2a 0.283 0.000 0.731
Se 2a 0.884 0.000 0.755
Se 2a 0.158 0.500 0.808
Se 2a 0.906 0.500 0.375
Se 2a 0.991 0.500 0.256
Se 2a 0.010 0.000 0.154
Se 2a 0.842 0.500 0.049
Se 2a 0.071 0.500 0.474
Se 2a 0.186 0.500 0.509
Se 2a 0.537 0.500 0.061
Se 2a 0.639 0.000 0.093
Se 2a 0.929 0.000 0.491
Se 2a 0.632 0.500 0.184
Se 2a 0.751 0.000 0.419
Se 2a 0.783 0.500 0.324
Se 2a 0.126 0.000 0.392
Se 2a 0.776 0.000 0.225
Se 2a 0.764 0.000 0.106
Se 2a 0.877 0.500 0.265
Se 2a 0.875 0.000 0.169
Se 2a 0.669 0.000 0.298
O 2a 0.338 0.000 0.932
O 2a 0.070 0.000 0.757
O 2a 0.841 0.500 0.437
O 2a 0.078 0.000 0.260
Zr has 7 Se at 2.65–2.85 Å; Si has 4 Se/O at 1.62–2.31 Å.

The relaxation of S10 on the coarser k-mesh, printed by the script:
step   energy/eV  volume/Å³  force/(eV/Å)  pressure/GPa  cycles
   1   -898.5088   1563.676        0.2026          1.36      11
   2  -898.53104    1589.35        0.2824         1.117      12
   3  -898.66017   1609.976        0.1566         0.141      11
   4  -898.66978   1589.867        0.1451        -0.022      13
   5  -898.68112    1596.37        0.0251        -0.004      12

VASP's OSZICAR for S10, on the final 7×2×1 k-mesh:
       N       E                     dE             d eps       ncg     rms          rms(c)
DAV:   1    -0.899906463969E+03   -0.89991E+03   -0.16603E+01  5430   0.108E+01    0.662E+00
DAV:   2    -0.899278125239E+03    0.62834E+00   -0.10753E+00  6060   0.353E+00    0.406E+00
DAV:   3    -0.899284828735E+03   -0.67035E-02   -0.59064E-01  6240   0.177E+00    0.168E+00
DAV:   4    -0.899286072432E+03   -0.12437E-02   -0.55169E-02  6795   0.859E-01    0.360E-01
DAV:   5    -0.899285349728E+03    0.72270E-03   -0.14255E-02  6690   0.255E-01    0.148E-01
DAV:   6    -0.899285087447E+03    0.26228E-03   -0.26416E-03  6420   0.195E-01    0.468E-02
DAV:   7    -0.899285107113E+03   -0.19666E-04   -0.43607E-04  5625   0.489E-02    0.341E-02
DAV:   8    -0.899285111248E+03   -0.41349E-05   -0.18282E-04  5970   0.574E-02    0.156E-02
DAV:   9    -0.899285114537E+03   -0.32883E-05   -0.36864E-05  4305   0.247E-02
   1 F= -.89928511E+03 E0= -.89928511E+03  d E =-.203383E-40

S12, as DFT relaxed it:
P1; a 3.574, b 14.930, c 21.764, α 90.4, β 90.4, γ 96.8
Zr 0.560 0.133 0.916
Zr 0.026 0.049 0.079
Zr 0.853 0.747 0.507
Zr 0.316 0.686 0.670
Zr 0.761 0.524 0.199
Zr 0.188 0.372 0.340
Si 0.231 0.479 0.030
Si 0.102 0.230 0.755
Si 0.554 0.088 0.210
Si 0.997 0.019 0.764
Si 0.462 0.951 0.499
Si 0.760 0.558 0.771
Si 0.413 0.831 0.349
Si 0.337 0.685 0.064
Si 0.685 0.352 0.474
Se 0.205 0.423 0.126
Se 0.634 0.299 0.709
Se 0.115 0.250 0.859
Se 0.232 0.497 0.823
Se 0.595 0.179 0.127
Se 0.483 0.956 0.155
Se 0.093 0.192 0.997
Se 0.492 0.988 0.998
Se 0.702 0.424 0.975
Se 0.995 0.006 0.868
Se 0.001 0.027 0.541
Se 0.181 0.339 0.541
Se 0.834 0.712 0.769
Se 0.748 0.538 0.667
Se 0.874 0.800 0.626
Se 0.285 0.626 0.548
Se 0.458 0.944 0.722
Se 0.332 0.708 0.411
Se 0.879 0.772 0.035
Se 0.328 0.661 0.167
Se 0.066 0.105 0.276
Se 0.592 0.967 0.396
Se 0.745 0.476 0.414
Se 0.630 0.250 0.395
Se 0.273 0.544 0.288
Se 0.675 0.350 0.251
Se 0.904 0.822 0.282
O 0.288 0.589 0.028
O 0.386 0.844 0.513
O 0.048 0.123 0.740
Zr has 7 Se/O at 2.25–2.85 Å; Si has 4 Se/O at 1.62–2.31 Å.

The relaxation of S12 on the coarser k-mesh, printed by the script:
step   energy/eV  volume/Å³  force/(eV/Å)  pressure/GPa  cycles
   1  -673.85052   1127.856        0.2096          1.42      12
   2  -673.88956   1150.538        0.2094         1.014      13
   3  -673.97671   1152.793        0.0694         0.377      14
   4  -673.98241    1153.88         0.134        -0.018      11
   5  -673.99063   1152.974        0.0164        -0.038      11

VASP's OSZICAR for S12, on the final 7×2×1 k-mesh:
       N       E                     dE             d eps       ncg     rms          rms(c)
DAV:   1    -0.674858026041E+03   -0.67486E+03   -0.12439E+01  3936   0.109E+01    0.557E+00
DAV:   2    -0.674440508426E+03    0.41752E+00   -0.78057E-01  4352   0.360E+00    0.346E+00
DAV:   3    -0.674441192143E+03   -0.68372E-03   -0.47092E-01  4544   0.181E+00    0.136E+00
DAV:   4    -0.674441019089E+03    0.17305E-03   -0.55796E-02  4760   0.967E-01    0.343E-01
DAV:   5    -0.674440892480E+03    0.12661E-03   -0.14140E-02  4584   0.314E-01    0.141E-01
DAV:   6    -0.674440615651E+03    0.27683E-03   -0.19788E-03  4608   0.185E-01    0.635E-02
DAV:   7    -0.674440635292E+03   -0.19641E-04   -0.78299E-04  4704   0.783E-02    0.388E-02
DAV:   8    -0.674440623867E+03    0.11425E-04   -0.16596E-04  3984   0.715E-02    0.145E-02
DAV:   9    -0.674440633910E+03   -0.10043E-04   -0.67316E-05  3448   0.201E-02
   1 F= -.67444063E+03 E0= -.67444063E+03  d E =-.298206E-36

S16, as DFT relaxed it:
P1; a 3.575, b 15.493, c 20.408, α 89.3, β 89.8, γ 83.5
Zr 0.559 0.882 0.112
Zr 0.038 0.923 0.934
Zr 0.879 0.234 0.475
Zr 0.340 0.329 0.304
Zr 0.769 0.449 0.800
Zr 0.191 0.595 0.650
Si 0.240 0.524 0.979
Si 0.050 0.894 0.287
Si 0.565 0.875 0.796
Si 0.977 0.045 0.189
Si 0.492 0.005 0.537
Si 0.763 0.483 0.219
Si 0.421 0.144 0.648
Si 0.360 0.285 0.948
Si 0.684 0.622 0.508
Se 0.208 0.550 0.870
Se 0.561 0.868 0.355
Se 0.098 0.799 0.201
Se 0.227 0.558 0.174
Se 0.408 0.390 0.023
Se 0.606 0.793 0.889
Se 0.498 0.006 0.847
Se 0.100 0.801 0.037
Se 0.502 0.999 0.011
Se 0.699 0.601 0.020
Se 0.038 0.912 0.531
Se 0.451 0.098 0.450
Se 0.176 0.640 0.437
Se 0.838 0.338 0.197
Se 0.765 0.469 0.329
Se 0.894 0.211 0.339
Se 0.324 0.354 0.439
Se 0.432 0.136 0.176
Se 0.365 0.259 0.577
Se 0.902 0.194 0.969
Se 0.331 0.321 0.839
Se 0.075 0.856 0.726
Se 0.748 0.499 0.570
Se 0.634 0.715 0.594
Se 0.274 0.427 0.705
Se 0.684 0.617 0.743
Se 0.916 0.151 0.718
O 0.015 0.970 0.133
O 0.000 0.995 0.260
O 0.466 0.054 0.608
Zr has 7 Se/O at 2.29–2.86 Å; Si has 4 Se/O at 1.62–2.32 Å.

The relaxation of S16 on the coarser k-mesh, printed by the script:
step   energy/eV  volume/Å³  force/(eV/Å)  pressure/GPa  cycles
   1  -673.80685   1098.247        0.1998         1.448      10
   2  -673.83873   1120.334         0.194         1.053      12
   3  -673.92687    1122.81        0.0954         0.461      12
   4  -673.93507   1123.108        0.1565         -0.05      11
   5  -673.94427   1123.045        0.0798        -0.058      12
   6  -673.94488   1123.227        0.0504         0.035      13
   7  -673.94593   1122.874        0.0129         0.027      13

VASP's OSZICAR for S16, on the final 7×2×1 k-mesh:
       N       E                     dE             d eps       ncg     rms          rms(c)
DAV:   1    -0.674795560175E+03   -0.67480E+03   -0.12398E+01  3880   0.106E+01    0.557E+00
DAV:   2    -0.674378364357E+03    0.41720E+00   -0.75719E-01  4296   0.359E+00    0.347E+00
DAV:   3    -0.674377034529E+03    0.13298E-02   -0.43138E-01  4496   0.168E+00    0.140E+00
DAV:   4    -0.674378323945E+03   -0.12894E-02   -0.47183E-02  4784   0.822E-01    0.302E-01
DAV:   5    -0.674377654507E+03    0.66944E-03   -0.97002E-03  4512   0.278E-01    0.123E-01
DAV:   6    -0.674377450508E+03    0.20400E-03   -0.17886E-03  4560   0.137E-01    0.566E-02
DAV:   7    -0.674377440952E+03    0.95552E-05   -0.35829E-04  4688   0.593E-02    0.223E-02
DAV:   8    -0.674377441029E+03   -0.76117E-07   -0.43701E-05  3344   0.347E-02
   1 F= -.67437744E+03 E0= -.67437744E+03  d E =-.926190E-12

S28, as DFT relaxed it:
P1; a 3.573, b 15.004, c 21.620, α 94.2, β 90.3, γ 96.4
Zr 0.776 0.349 0.908
Zr 0.258 0.283 0.068
Zr 0.109 0.044 0.553
Zr 0.512 0.832 0.641
Zr 0.991 0.773 0.182
Zr 0.424 0.637 0.323
Si 0.456 0.708 0.012
Si 0.281 0.369 0.744
Si 0.785 0.330 0.201
Si 0.204 0.196 0.812
Si 0.733 0.281 0.489
Si 0.980 0.753 0.762
Si 0.633 0.073 0.377
Si 0.558 0.916 0.045
Si 0.926 0.633 0.457
Se 0.432 0.664 0.110
Se 0.797 0.407 0.684
Se 0.321 0.450 0.838
Se 0.463 0.714 0.821
Se 0.817 0.415 0.119
Se 0.720 0.195 0.144
Se 0.317 0.423 0.988
Se 0.718 0.213 0.987
Se 0.926 0.646 0.958
Se 0.277 0.378 0.505
Se 0.674 0.185 0.566
Se 0.424 0.625 0.525
Se 0.047 0.897 0.736
Se 0.948 0.691 0.662
Se 0.597 0.018 0.640
Se 0.021 0.855 0.553
Se 0.659 0.101 0.808
Se 0.572 0.985 0.458
Se 0.097 0.999 0.015
Se 0.554 0.905 0.149
Se 0.298 0.352 0.268
Se 0.832 0.223 0.392
Se 0.983 0.749 0.396
Se 0.870 0.522 0.379
Se 0.503 0.803 0.272
Se 0.910 0.605 0.234
Se 0.111 0.033 0.313
O 0.511 0.817 0.009
O 0.238 0.263 0.875
O 0.231 0.262 0.754
Zr has 7 Se/O at 2.27–2.85 Å; Si has 4 Se/O at 1.63–2.32 Å.

The relaxation of S28 on the coarser k-mesh, printed by the script:
step   energy/eV  volume/Å³  force/(eV/Å)  pressure/GPa  cycles
   1  -673.62235   1121.677        0.1914         1.423      10
   2  -673.65315    1144.22        0.1803         1.085      12
   3  -673.74843   1151.916        0.1423         0.057      11
   4  -673.75401   1148.521        0.0757        -0.017      11
   5  -673.75684   1148.751        0.0184         0.009      12

VASP's OSZICAR for S28, on the final 7×2×1 k-mesh:
       N       E                     dE             d eps       ncg     rms          rms(c)
DAV:   1    -0.674621629465E+03   -0.67462E+03   -0.12400E+01  3880   0.105E+01    0.555E+00
DAV:   2    -0.674202250833E+03    0.41938E+00   -0.76694E-01  4264   0.361E+00    0.347E+00
DAV:   3    -0.674201871318E+03    0.37952E-03   -0.43798E-01  4504   0.166E+00    0.140E+00
DAV:   4    -0.674202882214E+03   -0.10109E-02   -0.46450E-02  4736   0.819E-01    0.294E-01
DAV:   5    -0.674202278528E+03    0.60369E-03   -0.97031E-03  4392   0.270E-01    0.123E-01
DAV:   6    -0.674202100671E+03    0.17786E-03   -0.17710E-03  4704   0.136E-01    0.556E-02
DAV:   7    -0.674202101991E+03   -0.13201E-05   -0.34088E-04  4672   0.552E-02    0.223E-02
DAV:   8    -0.674202110405E+03   -0.84136E-05   -0.43226E-05  3328   0.349E-02
   1 F= -.67420211E+03 E0= -.67420211E+03  d E =-.185487E-38

S65, as DFT relaxed it:
P1; a 3.556, b 17.095, c 18.608, α 97.9, β 90.1, γ 95.4
Zr 0.457 0.899 0.894
Zr 0.942 0.874 0.092
Zr 0.109 0.236 0.494
Zr 0.667 0.363 0.677
Zr 0.246 0.459 0.233
Zr 0.813 0.594 0.363
Si 0.747 0.494 0.029
Si 0.970 0.931 0.696
Si 0.399 0.775 0.208
Si 0.040 0.086 0.808
Si 0.508 0.017 0.433
Si 0.239 0.519 0.766
Si 0.554 0.120 0.305
Si 0.654 0.282 0.066
Si 0.342 0.660 0.526
Se 0.794 0.539 0.150
Se 0.458 0.906 0.619
Se 0.933 0.847 0.783
Se 0.775 0.597 0.811
Se 0.584 0.365 0.983
Se 0.389 0.742 0.087
Se 0.457 0.908 0.210
Se 0.911 0.804 0.947
Se 0.488 0.967 0.042
Se 0.273 0.551 0.977
Se 0.010 0.026 0.909
Se 0.970 0.933 0.439
Se 0.555 0.117 0.527
Se 0.857 0.692 0.604
Se 0.180 0.392 0.795
Se 0.223 0.483 0.645
Se 0.115 0.247 0.646
Se 0.662 0.352 0.526
Se 0.579 0.172 0.812
Se 0.608 0.237 0.379
Se 0.117 0.196 0.043
Se 0.691 0.336 0.185
Se 0.881 0.736 0.274
Se 0.285 0.537 0.465
Se 0.371 0.721 0.425
Se 0.742 0.434 0.334
Se 0.049 0.112 0.226
O 0.012 0.023 0.734
O 0.521 0.048 0.354
O 0.300 0.571 0.299
Zr has 7 or 8 Se/O at 2.13–3.12 Å; Si has 4 Se/O at 1.62–2.31 Å.

The relaxation of S65 on the coarser k-mesh, printed by the script:
step   energy/eV  volume/Å³  force/(eV/Å)  pressure/GPa  cycles
   1  -673.40857   1088.273        0.1905         1.471      10
   2  -673.45207   1110.044           0.2         1.057      12
   3  -673.53729   1116.059        0.0804         0.156      12
   4  -673.54016   1116.597         0.079             0      13
   5  -673.54462   1116.129        0.0259        -0.009      14
   6  -673.97705   1116.129        0.0933        -0.114       9
   7   -673.9507   1093.934        0.0907         0.316      12
   8   -673.9916   1114.646        0.0312         0.032      12
   9  -673.99296   1115.402        0.0116         0.017      14

VASP's OSZICAR for S65, on the final 7×2×2 k-mesh:
       N       E                     dE             d eps       ncg     rms          rms(c)
DAV:   1    -0.674454040858E+03   -0.67445E+03   -0.12442E+01  7760   0.103E+01    0.555E+00
DAV:   2    -0.673990559515E+03    0.46348E+00   -0.83314E-01  8800   0.403E+00    0.343E+00
DAV:   3    -0.673991855551E+03   -0.12960E-02   -0.43506E-01  8544   0.163E+00    0.154E+00
DAV:   4    -0.673994024658E+03   -0.21691E-02   -0.54144E-02  9704   0.102E+00    0.314E-01
DAV:   5    -0.673993187581E+03    0.83708E-03   -0.98615E-03  9312   0.362E-01    0.129E-01
DAV:   6    -0.673992977868E+03    0.20971E-03   -0.23738E-03  9400   0.142E-01    0.573E-02
DAV:   7    -0.673992963516E+03    0.14352E-04   -0.28748E-04  8960   0.708E-02    0.241E-02
DAV:   8    -0.673992959037E+03    0.44787E-05   -0.63494E-05  7160   0.253E-02
   1 F= -.67399296E+03 E0= -.67399296E+03  d E =-.187533E-11

S84, as DFT relaxed it:
P1; a 3.580, b 13.096, c 17.186, α 111.2, β 90.1, γ 97.5
Zr 0.073 0.117 0.992
Zr 0.887 0.708 0.295
Zr 0.135 0.235 0.560
Zr 0.440 0.831 0.528
Si 0.667 0.304 0.396
Si 0.608 0.185 0.208
Si 0.390 0.728 0.130
Si 0.649 0.276 0.882
Si 0.727 0.431 0.783
Si 0.922 0.783 0.685
Se 0.054 0.071 0.203
Se 0.644 0.263 0.110
Se 0.184 0.348 0.971
Se 0.324 0.579 0.171
Se 0.974 0.894 0.440
Se 0.350 0.641 0.379
Se 0.504 0.972 0.991
Se 0.448 0.857 0.261
Se 0.219 0.410 0.468
Se 0.584 0.126 0.609
Se 0.279 0.539 0.848
Se 0.717 0.407 0.646
Se 0.868 0.672 0.549
Se 0.893 0.736 0.047
Se 0.414 0.765 0.763
Se 0.594 0.151 0.428
Se 0.995 0.942 0.658
Se 0.562 0.095 0.860
O 0.659 0.290 0.299
O 0.669 0.316 0.803
Zr has 6 or 7 Se at 2.60–2.87 Å; Si has 4 Se/O at 1.62–2.32 Å.

The relaxation of S84 on the coarser k-mesh, printed by the script:
step   energy/eV  volume/Å³  force/(eV/Å)  pressure/GPa  cycles
   1    -448.762    711.901        0.2325         1.534      10
   2  -448.80659    726.204        0.2141         1.033      12
   3  -448.86967    733.419        0.0729         0.026      11
   4  -448.88219    734.425        0.0973         -0.04      11
   5  -448.89001    735.504        0.2675        -0.096      12
   6  -448.90262    735.996        0.1134         0.007      11
   7  -448.89751    737.494        0.2866         0.016      12
   8  -448.91407    737.218        0.0977         0.013      11
   9  -448.91946    740.619        0.1775         0.021      12
  10  -448.92651    740.879        0.0889         0.024      12
  11  -448.93459    743.801        0.0372         0.017      12

VASP's OSZICAR for S84, on the final 7×2×2 k-mesh:
       N       E                     dE             d eps       ncg     rms          rms(c)
DAV:   1    -0.449535307283E+03   -0.44954E+03   -0.84435E+00  5168   0.110E+01    0.467E+00
DAV:   2    -0.449200566437E+03    0.33474E+00   -0.60210E-01  5688   0.388E+00    0.286E+00
DAV:   3    -0.449202106361E+03   -0.15399E-02   -0.25750E-01  5984   0.169E+00    0.142E+00
DAV:   4    -0.449204637292E+03   -0.25309E-02   -0.36474E-02  6416   0.829E-01    0.266E-01
DAV:   5    -0.449203991545E+03    0.64575E-03   -0.60008E-03  6320   0.263E-01    0.102E-01
DAV:   6    -0.449203858225E+03    0.13332E-03   -0.13100E-03  6184   0.142E-01    0.369E-02
DAV:   7    -0.449203854811E+03    0.34146E-05   -0.16770E-04  5936   0.433E-02    0.176E-02
DAV:   8    -0.449203851880E+03    0.29304E-05   -0.23894E-05  4384   0.291E-02
   1 F= -.44920385E+03 E0= -.44920385E+03  d E =-.107267E-22

S571, as DFT relaxed it:
Cm; a 17.731, b 3.581, c 13.961, α 90.0, β 121.7, γ 90.0
Zr 2a 0.251 0.000 0.784
Zr 2a 0.680 0.000 0.139
Si 2a 0.453 0.500 0.983
Si 2a 0.031 0.500 0.551
Si 2a 0.829 0.500 0.402
Se 2a 0.942 0.500 0.870
Se 2a 0.112 0.500 0.741
Se 2a 0.277 0.500 0.669
Se 2a 0.053 0.000 0.465
Se 2a 0.742 0.000 0.393
Se 2a 0.823 0.500 0.238
Se 2a 0.069 0.000 0.166
Se 2a 0.150 0.000 0.986
Se 2a 0.321 0.500 0.970
O 2a 0.926 0.500 0.517
Zr has 7 Se at 2.60–3.12 Å; Si has 4 Se/O at 1.62–2.33 Å.

The relaxation of S571 on the coarser k-mesh, printed by the script:
step   energy/eV  volume/Å³  force/(eV/Å)  pressure/GPa  cycles
   1   -224.0292    340.249        0.1697         1.605      10
   2  -224.05958    347.055        0.1629         1.156      12
   3   -224.0947     354.11        0.0988         0.023      11
   4  -224.10865    358.849        0.1418        -0.124      11
   5  -224.11817    363.316        0.1686        -0.145      11
   6  -224.12532    365.875         0.149        -0.042      13
   7  -224.13023    367.535        0.2055         0.127      10
   8  -224.13888    366.742        0.1231         0.102      11
   9  -224.15164    369.272        0.2076         0.119      11
  10  -224.15826    374.123        0.2853         0.142      11
  11  -224.16354    373.668        0.0988         0.078      10
  12  -224.16516    375.478        0.0814         0.002      10
  13   -224.1678     376.19        0.0214         0.009      10
  14  -224.16808    376.816         0.021         0.017      11
  15  -224.16829    377.228        0.0146         0.012      12

VASP's OSZICAR for S571, on the final 7×3×2 k-mesh:
       N       E                     dE             d eps       ncg     rms          rms(c)
DAV:   1    -0.224334701022E+03   -0.22433E+03   -0.40990E+00  3584   0.110E+01    0.303E+00
DAV:   2    -0.224207902314E+03    0.12680E+00   -0.30036E-01  4104   0.333E+00    0.203E+00
DAV:   3    -0.224200539152E+03    0.73632E-02   -0.97362E-02  4184   0.152E+00    0.111E+00
DAV:   4    -0.224202460668E+03   -0.19215E-02   -0.27861E-02  4272   0.761E-01    0.231E-01
DAV:   5    -0.224201729477E+03    0.73119E-03   -0.42880E-03  4424   0.344E-01    0.858E-02
DAV:   6    -0.224201727621E+03    0.18557E-05   -0.10729E-03  3952   0.148E-01    0.283E-02
DAV:   7    -0.224201723992E+03    0.36299E-05   -0.10635E-04  4760   0.615E-02    0.153E-02
DAV:   8    -0.224201726029E+03   -0.20374E-05   -0.18396E-05  3608   0.291E-02
   1 F= -.22420173E+03 E0= -.22420173E+03  d E =-.542054E-19
